# Thermal expansion and heat capacity: K3AgSe2O6, polymorph S21

The nominal charges in K3AgSe2O6 are K +1, Ag +1, Se +4 and O -2.

Thermal expansion and heat capacity of polymorph S21, from harmonic phonons in the learned potential
| At 300 K | Value | Error bar | The bar covers |
| --- | --- | --- | --- |
| Volume expansion, first order (10⁻⁶/K) | 88.1 | ±19.2 | supercell, mesh and strain; the two theories |
| Volume expansion, quasi-harmonic over volume (10⁻⁶/K) | 107.1 | ±19.3 | the two theories; the fit's range |
| Grüneisen parameter, αBV/Cv | 1.05 | ±0.23 | supercell, mesh and strain; the two theories |
| Cp (J/(K mol of atoms)) | 21.15 | ±0.27 | supercell, mesh and strain; the expansion's bar |
| Vibrational entropy (J/(K mol of atoms)) | 29.26 | ±0.07 | supercell, mesh and strain |
| Static bulk modulus (GPa) | 23.6 | ±0.1 | supercell, mesh and strain |
| Bulk modulus, quasi-harmonic over volume (GPa) | 19.8 | ±0.4 | the fit's range |
| Cp (J/(g K)) | 0.530 | ±0.007 | supercell, mesh and strain; the expansion's bar |
| Debye temperature of the hot limit, from the mean square frequency (K) | 699 | not calculated | nothing |

Linear expansion of S21 at 300 K, to first order (10⁻⁶/K)
| Run | Along a | Along b | Along c | Least principal value | Middle | Greatest |
| --- | --- | --- | --- | --- | --- | --- |
| Main | 35.5 | 41.2 | 17.6 | 11.3 | 35.6 | 41.2 |
| Repeated with other settings | 31.6 | 41.2 | 17.4 | 12.7 | 31.7 | 41.2 |

Against temperature
| T (K) | Volume expansion, first order (10⁻⁶/K) | Volume expansion, quasi-harmonic over volume (10⁻⁶/K) | Cp, first order (J/(g K)) | Bulk modulus, quasi-harmonic over volume (GPa) |
| --- | --- | --- | --- | --- |
| 100 | 65.7 | 71.9 | 0.321 | 22.2 |
| 200 | 83.0 | 95.1 | 0.458 | 21.1 |
| 300 | 88.1 | 107.1 | 0.530 | 19.8 |
| 400 | 90.3 | 117.3 | 0.573 | 18.5 |
| 600 | 92.1 | none | 0.622 | none |

Sources of the error bar on the first-order volume expansion of S21, added in quadrature
| Source | Arithmetic | Change (10⁻⁶/K) |
| --- | --- | --- |
| supercell, mesh and strain | 85.56 − 88.12 | −2.56 |
| the two theories | 107.13 − 88.12 | 19.01 |

Limits and warnings
No bar covers anharmonicity beyond the quasi-harmonic level or the functional's error.
In S21 43% of the rms force at 600 K isn't harmonic, so its values at that temperature and above are rough.
For Ag in S21 46% of the rms force isn't harmonic at 300 K, so that element's motion is rough from there.
No separate long-range electric term is added to the phonons, so the splitting of longitudinal from transverse optical modes is missing at Γ and rough near it.
Values above room temperature assume that the phase survives.

Wall time and hardware
The relaxation and the phonons at rest, under strain and at each volume, with their tests, in the learned potential, for S21 (24 atoms in the cell): 13 s on one H100 and 20 CPU cores, both shared with up to five other calculations.
